# More states and competing phases in DFT: Sr5Ti9Hg3PbO27

DFT here is VASP in r²SCAN+rVV10.

S2, as DFT relaxed it:
P1; a 5.497, b 8.649, c 11.744, α 89.3, β 90.0, γ 71.5
Sr 0.126 0.743 0.193
Sr 0.908 0.194 0.299
Sr 0.682 0.639 0.415
Sr 0.467 0.078 0.522
Sr 0.251 0.526 0.636
Ti 0.948 0.093 0.025
Ti 0.728 0.527 0.138
Ti 0.521 0.972 0.246
Ti 0.301 0.414 0.360
Ti 0.073 0.858 0.472
Ti 0.859 0.307 0.577
Ti 0.645 0.747 0.697
Ti 0.397 0.201 0.801
Ti 0.173 0.637 0.918
Hg 0.785 0.417 0.855
Hg 0.566 0.863 0.969
Hg 0.342 0.304 0.079
Pb 0.013 0.984 0.749
O 0.543 0.358 0.477
O 0.643 0.238 0.695
O 0.827 0.306 0.079
O 0.348 0.795 0.575
O 0.485 0.646 0.813
O 0.591 0.756 0.176
O 0.156 0.245 0.668
O 0.081 0.181 0.885
O 0.419 0.193 0.302
O 0.950 0.702 0.785
O 0.889 0.616 0.004
O 0.172 0.637 0.409
O 0.646 0.100 0.921
O 0.800 0.011 0.141
O 0.954 0.082 0.512
O 0.395 0.540 0.044
O 0.538 0.477 0.261
O 0.752 0.524 0.625
O 0.269 0.074 0.112
O 0.279 0.920 0.343
O 0.488 0.960 0.746
O 0.018 0.480 0.229
O 0.042 0.362 0.450
O 0.288 0.412 0.849
O 0.782 0.905 0.352
O 0.835 0.808 0.572
O 0.142 0.856 0.965
Sr has 11 or 12 O at 2.51–3.04 Å; Ti has 6 O at 1.82–2.12 Å; Hg has 2 or 6 O at 2.18–2.74 Å; Pb has 10 O at 2.46–2.93 Å.

The relaxation of S2 on the coarser k-mesh, printed by the script:
step   energy/eV  volume/Å³  force/(eV/Å)  pressure/GPa  cycles
   1  -722.23377    526.559        0.1906         1.498      11
   2  -722.26981    529.647        0.0447         0.017      24
   3  -722.27151    529.385        0.0168         0.052      16

VASP's OSZICAR for S2, on the final 5×3×2 k-mesh:
       N       E                     dE             d eps       ncg     rms          rms(c)
DAV:   1    -0.722510677088E+03   -0.72251E+03   -0.11649E+01 14064   0.243E+01    0.199E+01
DAV:   2    -0.722327209773E+03    0.18347E+00   -0.17747E+00 14400   0.123E+01    0.127E+01
DAV:   3    -0.722320859512E+03    0.63503E-02   -0.68193E-01 15032   0.726E+00    0.253E+00
DAV:   4    -0.722277963454E+03    0.42896E-01   -0.28515E-01 14576   0.402E+00    0.116E+00
DAV:   5    -0.722274265486E+03    0.36980E-02   -0.56859E-02 14880   0.139E+00    0.974E-01
DAV:   6    -0.722274237629E+03    0.27857E-04   -0.58213E-03 14888   0.473E-01    0.601E-01
DAV:   7    -0.722272780849E+03    0.14568E-02   -0.67006E-03 14672   0.453E-01    0.120E-01
DAV:   8    -0.722272768172E+03    0.12677E-04   -0.13234E-03 14952   0.246E-01    0.780E-02
DAV:   9    -0.722272784797E+03   -0.16626E-04   -0.24043E-04 12512   0.949E-02    0.501E-02
DAV:  10    -0.722272789704E+03   -0.49070E-05   -0.21698E-05  6696   0.486E-02
   1 F= -.72227279E+03 E0= -.72227279E+03  d E =-.477135E-86

S3, as DFT relaxed it:
P1; a 5.465, b 9.519, c 11.687, α 113.6, β 90.0, γ 106.6
Sr 0.002 0.000 0.159
Sr 0.661 0.324 0.611
Sr 0.998 0.993 0.826
Sr 0.667 0.331 0.941
Sr 0.332 0.666 0.047
Ti 0.497 0.995 0.992
Ti 0.167 0.328 0.106
Ti 0.815 0.659 0.219
Ti 0.499 0.986 0.327
Ti 0.161 0.320 0.436
Ti 0.816 0.656 0.543
Ti 0.500 0.991 0.656
Ti 0.161 0.324 0.772
Ti 0.833 0.661 0.882
Hg 0.662 0.326 0.271
Hg 0.317 0.654 0.381
Hg 0.996 0.987 0.495
Pb 0.322 0.652 0.712
O 0.162 0.844 0.952
O 0.357 0.180 0.053
O 0.472 0.996 0.172
O 0.849 0.155 0.053
O 0.936 0.471 0.181
O 0.229 0.319 0.277
O 0.469 0.527 0.168
O 0.725 0.863 0.276
O 0.764 0.675 0.393
O 0.203 0.800 0.285
O 0.264 0.132 0.402
O 0.578 0.017 0.506
O 0.805 0.207 0.382
O 0.063 0.536 0.492
O 0.143 0.345 0.614
O 0.528 0.479 0.507
O 0.638 0.823 0.622
O 0.863 0.671 0.722
O 0.149 0.864 0.600
O 0.354 0.182 0.727
O 0.490 0.001 0.834
O 0.841 0.168 0.735
O 0.000 0.503 0.839
O 0.165 0.343 0.951
O 0.505 0.505 0.835
O 0.663 0.833 0.951
O 0.851 0.663 0.061
Sr has 10 to 12 O at 2.49–3.00 Å; Ti has 6 O at 1.85–2.13 Å; Hg has 4 or 5 O at 2.27–2.74 Å; Pb has 11 O at 2.55–2.96 Å.

The relaxation of S3 on the coarser k-mesh, printed by the script:
step   energy/eV  volume/Å³  force/(eV/Å)  pressure/GPa  cycles
   1  -722.17815    526.208        0.2097          1.56      11
   2  -722.22227    529.179        0.0385          0.01      17

VASP's OSZICAR for S3, on the final 5×3×2 k-mesh:
       N       E                     dE             d eps       ncg     rms          rms(c)
DAV:   1    -0.722424986593E+03   -0.72242E+03   -0.11582E+01 14176   0.225E+01    0.208E+01
DAV:   2    -0.722261513363E+03    0.16347E+00   -0.13690E+00 14512   0.112E+01    0.129E+01
DAV:   3    -0.722275209865E+03   -0.13697E-01   -0.53205E-01 14896   0.653E+00    0.215E+00
DAV:   4    -0.722229590188E+03    0.45620E-01   -0.21339E-01 14904   0.370E+00    0.110E+00
DAV:   5    -0.722227690255E+03    0.18999E-02   -0.42430E-02 15032   0.124E+00    0.913E-01
DAV:   6    -0.722227536806E+03    0.15345E-03   -0.49478E-03 14784   0.421E-01    0.545E-01
DAV:   7    -0.722226837922E+03    0.69888E-03   -0.40703E-03 14344   0.349E-01    0.122E-01
DAV:   8    -0.722226810066E+03    0.27856E-04   -0.73400E-04 14752   0.212E-01    0.778E-02
DAV:   9    -0.722226819059E+03   -0.89932E-05   -0.16436E-04 11744   0.844E-02    0.438E-02
DAV:  10    -0.722226823942E+03   -0.48833E-05   -0.17565E-05  6664   0.427E-02
   1 F= -.72222682E+03 E0= -.72222682E+03  d E =-.416428E-13

S4, as DFT relaxed it:
P1; a 5.465, b 9.514, c 11.690, α 66.3, β 90.0, γ 73.4
Sr 0.830 0.838 0.053
Sr 0.496 0.502 0.160
Sr 0.833 0.833 0.380
Sr 0.498 0.499 0.493
Sr 0.162 0.176 0.942
Ti 0.999 0.500 0.327
Ti 0.661 0.168 0.440
Ti 0.343 0.840 0.552
Ti 0.986 0.513 0.660
Ti 0.660 0.177 0.770
Ti 0.338 0.843 0.877
Ti 0.987 0.510 0.988
Ti 0.663 0.172 0.102
Ti 0.328 0.834 0.214
Hg 0.165 0.172 0.605
Hg 0.837 0.845 0.716
Hg 0.488 0.513 0.827
Pb 0.156 0.173 0.266
O 0.976 0.965 0.826
O 0.179 0.660 0.282
O 0.312 0.825 0.056
O 0.687 0.677 0.957
O 0.812 0.344 0.388
O 0.012 0.504 0.165
O 0.331 0.318 0.059
O 0.563 0.971 0.504
O 0.685 0.154 0.285
O 0.006 0.995 0.170
O 0.101 0.698 0.619
O 0.317 0.833 0.396
O 0.673 0.668 0.279
O 0.902 0.293 0.714
O 0.024 0.506 0.503
O 0.332 0.325 0.384
O 0.458 0.018 0.844
O 0.587 0.180 0.611
O 0.034 0.025 0.520
O 0.215 0.636 0.934
O 0.414 0.823 0.727
O 0.639 0.637 0.610
O 0.831 0.331 0.069
O 0.938 0.483 0.838
O 0.369 0.366 0.736
O 0.509 0.992 0.163
O 0.705 0.156 0.947
Sr has 11 or 12 O at 2.49–2.99 Å; Ti has 6 O at 1.84–2.12 Å; Hg has 4 or 5 O at 2.27–2.71 Å; Pb has 11 O at 2.53–2.89 Å.

The relaxation of S4 on the coarser k-mesh, printed by the script:
step   energy/eV  volume/Å³  force/(eV/Å)  pressure/GPa  cycles
   1  -722.18032    525.889        0.1821          1.56      11
   2  -722.22046    528.983        0.0346         0.056      23

VASP's OSZICAR for S4, on the final 5×3×2 k-mesh:
       N       E                     dE             d eps       ncg     rms          rms(c)
DAV:   1    -0.722411088034E+03   -0.72241E+03   -0.11592E+01 14168   0.223E+01    0.210E+01
DAV:   2    -0.722259765681E+03    0.15132E+00   -0.13475E+00 14584   0.109E+01    0.130E+01
DAV:   3    -0.722275593505E+03   -0.15828E-01   -0.53820E-01 14616   0.654E+00    0.219E+00
DAV:   4    -0.722228329214E+03    0.47264E-01   -0.20724E-01 14728   0.373E+00    0.112E+00
DAV:   5    -0.722227038180E+03    0.12910E-02   -0.41600E-02 15088   0.120E+00    0.932E-01
DAV:   6    -0.722226797245E+03    0.24093E-03   -0.47060E-03 14952   0.415E-01    0.579E-01
DAV:   7    -0.722226029169E+03    0.76808E-03   -0.41445E-03 14680   0.327E-01    0.129E-01
DAV:   8    -0.722225996085E+03    0.33085E-04   -0.74881E-04 15088   0.209E-01    0.868E-02
DAV:   9    -0.722226001498E+03   -0.54127E-05   -0.20626E-04 12384   0.821E-02    0.479E-02
DAV:  10    -0.722226005526E+03   -0.40289E-05   -0.14737E-05  6656   0.389E-02
   1 F= -.72222601E+03 E0= -.72222601E+03  d E =-.112328E-31

S5, as DFT relaxed it:
P1; a 5.477, b 8.646, c 11.745, α 89.3, β 89.7, γ 71.9
Sr 0.361 0.407 0.607
Sr 0.912 0.298 0.829
Sr 0.137 0.858 0.722
Sr 0.679 0.749 0.944
Sr 0.582 0.968 0.500
Ti 0.970 0.185 0.555
Ti 0.523 0.080 0.781
Ti 0.065 0.973 0.001
Ti 0.291 0.523 0.889
Ti 0.865 0.418 0.108
Ti 0.420 0.300 0.332
Ti 0.627 0.859 0.224
Ti 0.200 0.745 0.446
Ti 0.748 0.634 0.669
Hg 0.250 0.635 0.163
Hg 0.469 0.199 0.059
Hg 0.027 0.074 0.273
Pb 0.808 0.518 0.391
O 0.820 0.028 0.876
O 0.178 0.741 0.934
O 0.773 0.949 0.088
O 0.308 0.863 0.120
O 0.747 0.635 0.156
O 0.461 0.794 0.345
O 0.925 0.837 0.312
O 0.322 0.523 0.384
O 0.943 0.694 0.534
O 0.193 0.402 0.194
O 0.451 0.085 0.264
O 0.183 0.256 0.435
O 0.680 0.233 0.440
O 0.090 0.966 0.496
O 0.747 0.133 0.659
O 0.247 0.133 0.660
O 0.648 0.853 0.715
O 0.320 0.005 0.884
O 0.441 0.688 0.564
O 0.849 0.412 0.602
O 0.556 0.572 0.785
O 0.054 0.578 0.755
O 0.408 0.299 0.823
O 0.031 0.475 0.973
O 0.568 0.438 0.005
O 0.042 0.182 0.049
O 0.727 0.317 0.226
Sr has 11 or 12 O at 2.51–3.02 Å; Ti has 6 O at 1.86–2.15 Å; Hg has 2 to 5 O at 2.15–2.69 Å; Pb has 10 O at 2.54–2.92 Å.

The relaxation of S5 on the coarser k-mesh, printed by the script:
step   energy/eV  volume/Å³  force/(eV/Å)  pressure/GPa  cycles
   1  -722.19978     525.77        0.1601         1.543      12
   2   -722.2387    528.956        0.0517          0.04      15
   3  -722.24057    528.784        0.0205         0.051      16

VASP's OSZICAR for S5, on the final 5×3×2 k-mesh:
       N       E                     dE             d eps       ncg     rms          rms(c)
DAV:   1    -0.722512879047E+03   -0.72251E+03   -0.11562E+01 14024   0.234E+01    0.204E+01
DAV:   2    -0.722284761238E+03    0.22812E+00   -0.16086E+00 14472   0.123E+01    0.128E+01
DAV:   3    -0.722295823265E+03   -0.11062E-01   -0.59808E-01 14920   0.710E+00    0.206E+00
DAV:   4    -0.722246452982E+03    0.49370E-01   -0.25106E-01 14728   0.396E+00    0.112E+00
DAV:   5    -0.722243584593E+03    0.28684E-02   -0.47016E-02 14912   0.135E+00    0.923E-01
DAV:   6    -0.722243191243E+03    0.39335E-03   -0.62871E-03 14872   0.460E-01    0.543E-01
DAV:   7    -0.722242384759E+03    0.80648E-03   -0.47260E-03 14552   0.375E-01    0.113E-01
DAV:   8    -0.722242380669E+03    0.40901E-05   -0.86282E-04 14920   0.211E-01    0.509E-02
DAV:   9    -0.722242392883E+03   -0.12214E-04   -0.14606E-04 11312   0.826E-02    0.407E-02
DAV:  10    -0.722242399869E+03   -0.69859E-05   -0.16066E-05  6656   0.425E-02
   1 F= -.72224240E+03 E0= -.72224240E+03  d E =-.402317E-22

S7, as DFT relaxed it:
P1; a 5.478, b 9.581, c 11.587, α 66.2, β 76.8, γ 73.5
Sr 0.670 0.441 0.728
Sr 0.336 0.218 0.616
Sr 0.003 0.997 0.505
Sr 0.997 0.331 0.165
Sr 0.662 0.106 0.057
Ti 0.504 0.828 0.671
Ti 0.163 0.605 0.556
Ti 0.839 0.381 0.445
Ti 0.498 0.159 0.338
Ti 0.152 0.938 0.233
Ti 0.825 0.715 0.120
Ti 0.494 0.492 0.001
Ti 0.174 0.267 0.892
Ti 0.823 0.049 0.783
Hg 0.000 0.665 0.834
Hg 0.659 0.770 0.392
Hg 0.333 0.548 0.281
Pb 0.323 0.876 0.950
O 0.051 0.823 0.156
O 0.167 0.948 0.712
O 0.805 0.901 0.951
O 0.589 0.625 0.082
O 0.888 0.720 0.651
O 0.499 0.670 0.833
O 0.356 0.379 0.944
O 0.466 0.504 0.465
O 0.197 0.438 0.711
O 0.995 0.174 0.832
O 0.188 0.276 0.409
O 0.819 0.238 0.611
O 0.653 0.964 0.715
O 0.820 0.066 0.256
O 0.533 0.994 0.496
O 0.410 0.715 0.589
O 0.532 0.834 0.201
O 0.101 0.798 0.399
O 0.937 0.525 0.509
O 0.109 0.616 0.017
O 0.908 0.543 0.266
O 0.711 0.267 0.382
O 0.836 0.395 0.950
O 0.472 0.345 0.168
O 0.296 0.072 0.283
O 0.503 0.173 0.830
O 0.185 0.108 0.053
Sr has 11 or 12 O at 2.49–3.03 Å; Ti has 6 O at 1.86–2.11 Å; Hg has 2 to 6 O at 2.16–2.68 Å; Pb has 10 O at 2.45–2.88 Å.

The relaxation of S7 on the coarser k-mesh, printed by the script:
step   energy/eV  volume/Å³  force/(eV/Å)  pressure/GPa  cycles
   1  -722.19731    526.364        0.2146          1.53      10
   2  -722.23858    529.262        0.0487          0.08      17
   3  -722.24095    529.093        0.0157        -0.031      16

VASP's OSZICAR for S7, on the final 5×3×2 k-mesh:
       N       E                     dE             d eps       ncg     rms          rms(c)
DAV:   1    -0.722322112958E+03   -0.72232E+03   -0.11880E+01 13440   0.214E+01    0.203E+01
DAV:   2    -0.722255971747E+03    0.66141E-01   -0.12172E+00 14576   0.925E+00    0.129E+01
DAV:   3    -0.722293167941E+03   -0.37196E-01   -0.57780E-01 14888   0.526E+00    0.324E+00
DAV:   4    -0.722248896371E+03    0.44272E-01   -0.18245E-01 14568   0.351E+00    0.116E+00
DAV:   5    -0.722249010923E+03   -0.11455E-03   -0.47356E-02 14784   0.107E+00    0.905E-01
DAV:   6    -0.722249533273E+03   -0.52235E-03   -0.39702E-03 15000   0.445E-01    0.533E-01
DAV:   7    -0.722248946135E+03    0.58714E-03   -0.23134E-03 14384   0.302E-01    0.220E-01
DAV:   8    -0.722248710620E+03    0.23552E-03   -0.10533E-03 14888   0.225E-01    0.111E-01
DAV:   9    -0.722248687556E+03    0.23064E-04   -0.40634E-04 13152   0.103E-01    0.418E-02
DAV:  10    -0.722248690438E+03   -0.28818E-05   -0.23503E-05  6680   0.471E-02
   1 F= -.72224869E+03 E0= -.72224869E+03  d E =-.152453-136

TiHgO3, as DFT relaxed it:
R-3; a 5.290, b 5.290, c 15.145, α 90.0, β 90.0, γ 120.0
Ti 6c 0.667 0.333 0.181
Hg 6c 0.333 0.667 0.297
O 18f 0.719 0.063 0.094
Ti has 6 O at 1.89–2.06 Å; Hg has 6 O at 2.25–2.53 Å.

The relaxation of TiHgO3 on the coarser k-mesh, printed by the script:
step   energy/eV  volume/Å³  force/(eV/Å)  pressure/GPa  cycles
   1   -183.4288    123.826        0.0904        -1.889       9
   2  -183.44084    122.356        0.0072         -0.04      11

VASP's OSZICAR for TiHgO3, on the final 5×6×5 k-mesh:
       N       E                     dE             d eps       ncg     rms          rms(c)
DAV:   1    -0.183637051107E+03   -0.18364E+03   -0.27922E+00 16992   0.245E+01    0.329E+00
DAV:   2    -0.183481316509E+03    0.15573E+00   -0.69020E-01 18544   0.158E+01    0.177E+00
DAV:   3    -0.183440230758E+03    0.41086E-01   -0.10974E-01 19008   0.596E+00    0.700E-01
DAV:   4    -0.183440883786E+03   -0.65303E-03   -0.10703E-02 18960   0.102E+00    0.339E-01
DAV:   5    -0.183440894377E+03   -0.10590E-04   -0.15000E-03 17632   0.625E-01    0.152E-01
DAV:   6    -0.183440906329E+03   -0.11952E-04   -0.26335E-04 17656   0.169E-01    0.512E-02
DAV:   7    -0.183440889480E+03    0.16849E-04   -0.40885E-05 13736   0.105E-01    0.126E-02
DAV:   8    -0.183440892213E+03   -0.27332E-05   -0.21415E-05 11480   0.491E-02
   1 F= -.18344089E+03 E0= -.18344089E+03  d E =-.166409E-19

SrTiO3, as DFT relaxed it:
Pm-3m; a 3.897, b 3.897, c 3.897, α 90.0, β 90.0, γ 90.0
Sr 1a 0.000 0.000 0.000
Ti 1b 0.500 0.500 0.500
O 3c 0.500 0.000 0.500
Sr has 12 O at 2.76 Å; Ti has 6 O at 1.95 Å.

The relaxation of SrTiO3 on the coarser k-mesh, printed by the script:
step  energy/eV  volume/Å³  force/(eV/Å)  pressure/GPa  cycles
   1  -69.40062     59.767             0        -1.803       8
   2  -69.40406     59.182             0         0.051      10

VASP's OSZICAR for SrTiO3, on the final 6×6×6 k-mesh:
       N       E                     dE             d eps       ncg     rms          rms(c)
DAV:   1    -0.694370584682E+02   -0.69437E+02   -0.95429E-01  2400   0.866E+00    0.730E+00
DAV:   2    -0.694224707137E+02    0.14588E-01   -0.84081E-02  3072   0.373E+00    0.432E+00
DAV:   3    -0.694247934798E+02   -0.23228E-02   -0.42350E-02  3184   0.237E+00    0.137E+00
DAV:   4    -0.694199428251E+02    0.48507E-02   -0.11657E-02  3360   0.127E+00    0.229E-01
DAV:   5    -0.694199394523E+02    0.33728E-05   -0.57242E-04  2448   0.142E-01    0.310E-01
DAV:   6    -0.694199454261E+02   -0.59738E-05   -0.40999E-05  2976   0.651E-02    0.153E-02
DAV:   7    -0.694199464688E+02   -0.10427E-05   -0.30991E-06  2480   0.120E-02
   1 F= -.69419946E+02 E0= -.69419946E+02  d E =-.674109E-17

HgO, as DFT relaxed it:
Pnma; a 6.643, b 5.510, c 3.526, α 90.0, β 90.0, γ 90.0
Hg 4c 0.615 0.750 0.749
O 4c 0.864 0.750 0.085
Hg has 2 O at 2.03–2.04 Å.

The relaxation of HgO on the coarser k-mesh, printed by the script:
step   energy/eV  volume/Å³  force/(eV/Å)  pressure/GPa  cycles
   1  -221.35669    133.957        0.0763        -1.792       9
   2  -221.37649    131.292        0.0732        -1.032      11
   3  -221.39059    128.233        0.0065         0.202      13
   4  -221.39096    128.588        0.0019         0.152      13
   5  -221.39083    129.062        0.0023        -0.042      12

VASP's OSZICAR for HgO, on the final 7×4×4 k-mesh:
       N       E                     dE             d eps       ncg     rms          rms(c)
DAV:   1    -0.221415066733E+03   -0.22142E+03   -0.15884E+00  6824   0.135E+01    0.219E+00
DAV:   2    -0.221392512959E+03    0.22554E-01   -0.14449E-01  8128   0.366E+00    0.125E+00
DAV:   3    -0.221391704628E+03    0.80833E-03   -0.10939E-02  7768   0.140E+00    0.513E-01
DAV:   4    -0.221391571877E+03    0.13275E-03   -0.11739E-03  7304   0.272E-01    0.102E-01
DAV:   5    -0.221391577781E+03   -0.59046E-05   -0.22545E-04  7704   0.161E-01    0.442E-02
DAV:   6    -0.221391578786E+03   -0.10047E-05   -0.20376E-05  5808   0.563E-02
   1 F= -.22139158E+03 E0= -.22139158E+03  d E =-.292791-116

SrTi4O9, as DFT relaxed it:
Pmmn (origin choice 1); a 3.754, b 14.511, c 6.270, α 90.0, β 90.0, γ 90.0
Sr 2b 0.000 0.500 0.768
Ti 4e 0.500 0.620 0.259
Ti 4e 0.500 0.712 0.807
O 2a 0.500 0.500 0.350
O 4e 0.500 0.659 0.557
O 4e 0.500 0.596 0.952
O 4e 0.000 0.740 0.851
O 4e 0.000 0.649 0.252
Sr has 4 O at 2.61 Å; Ti has 5 or 6 O at 1.75–2.14 Å, not counting any longer bonds.

The relaxation of SrTi4O9 on the coarser k-mesh, printed by the script:
step   energy/eV  volume/Å³  force/(eV/Å)  pressure/GPa  cycles
   1  -357.18109    343.713        0.0795        -0.766      11
   2  -357.19113    341.546        0.0268         -0.08      14

VASP's OSZICAR for SrTi4O9, on the final 6×4×2 k-mesh:
       N       E                     dE             d eps       ncg     rms          rms(c)
DAV:   1    -0.357224305947E+03   -0.35722E+03   -0.67330E+00 10328   0.197E+01    0.823E+00
DAV:   2    -0.357216241335E+03    0.80646E-02   -0.11444E+00 12960   0.973E+00    0.832E+00
DAV:   3    -0.357222257712E+03   -0.60164E-02   -0.12736E-01 13336   0.311E+00    0.681E+00
DAV:   4    -0.357231628637E+03   -0.93709E-02   -0.89539E-02 12752   0.184E+00    0.213E+00
DAV:   5    -0.357223921853E+03    0.77068E-02   -0.26744E-02 12832   0.144E+00    0.537E-01
DAV:   6    -0.357224555479E+03   -0.63363E-03   -0.19340E-02 13104   0.713E-01    0.279E-01
DAV:   7    -0.357224140918E+03    0.41456E-03   -0.22951E-03 12400   0.398E-01    0.172E-01
DAV:   8    -0.357224157787E+03   -0.16869E-04   -0.12862E-03 11360   0.191E-01    0.447E-02
DAV:   9    -0.357224128485E+03    0.29302E-04   -0.17398E-04 11424   0.129E-01    0.328E-02
DAV:  10    -0.357224136872E+03   -0.83870E-05   -0.10488E-04 10440   0.575E-02    0.182E-02
DAV:  11    -0.357224131136E+03    0.57363E-05   -0.60061E-06  5952   0.402E-02
   1 F= -.35722413E+03 E0= -.35722413E+03  d E =-.557270E-11

Ti3Pb2O8, as DFT relaxed it:
C2/m; a 12.212, b 6.002, c 5.133, α 90.0, β 109.7, γ 90.0
Ti 2c 0.000 0.000 0.500
Ti 4g 0.000 0.741 0.000
Pb 4i 0.707 0.000 0.664
O 4i 0.902 0.500 0.035
O 4i 0.913 0.000 0.103
O 8j 0.590 0.727 0.391
Ti has 6 O at 1.92–2.05 Å; Pb has 4 O at 2.31–2.75 Å; Ti–Ti contacts of 2.89–3.00 Å.

The relaxation of Ti3Pb2O8 on the coarser k-mesh, printed by the script:
step   energy/eV  volume/Å³  force/(eV/Å)  pressure/GPa  cycles
   1  -237.73333    179.384        0.1847        -1.054       9
   2   -237.7384    175.811         0.194         0.592      11
   3  -237.74443    177.055        0.0126         0.057      31

VASP's OSZICAR for Ti3Pb2O8, on the final 5×5×4 k-mesh:
       N       E                     dE             d eps       ncg     rms          rms(c)
DAV:   1    -0.237993636300E+03   -0.23799E+03   -0.29543E+00 14296   0.256E+01    0.318E+00
DAV:   2    -0.237765453239E+03    0.22818E+00   -0.83900E-01 13640   0.159E+01    0.144E+00
DAV:   3    -0.237743029755E+03    0.22423E-01   -0.12526E-01 14112   0.571E+00    0.512E-01
DAV:   4    -0.237744565577E+03   -0.15358E-02   -0.22228E-02 15480   0.155E+00    0.157E-01
DAV:   5    -0.237744605754E+03   -0.40177E-04   -0.23799E-03 14516   0.591E-01    0.704E-02
DAV:   6    -0.237744666395E+03   -0.60642E-04   -0.10020E-03 15368   0.294E-01    0.404E-02
DAV:   7    -0.237744659503E+03    0.68919E-05   -0.12395E-04 12748   0.102E-01    0.174E-02
DAV:   8    -0.237744659952E+03   -0.44858E-06   -0.57887E-05 11168   0.749E-02    0.772E-03
DAV:   9    -0.237744659275E+03    0.67692E-06   -0.46254E-06  6968   0.337E-02
   1 F= -.23774466E+03 E0= -.23774466E+03  d E =-.436247-122

Ti2PbO5, as DFT relaxed it:
Pmmn (origin choice 1); a 3.783, b 11.614, c 4.702, α 90.0, β 90.0, γ 90.0
Ti 4e 0.500 0.342 0.381
Pb 2b 0.000 0.500 0.868
O 4e 0.500 0.357 0.021
O 2a 0.000 0.000 0.499
O 4e 0.500 0.175 0.501
Ti has 5 O at 1.70–2.02 Å, not counting any longer bonds; Pb has 8 O at 2.56–2.67 Å.

The relaxation of Ti2PbO5 on the coarser k-mesh, printed by the script:
step   energy/eV  volume/Å³  force/(eV/Å)  pressure/GPa  cycles
   1  -273.97118    224.554        0.0918        -0.935       9
   2  -274.01163    220.071        0.0943        -0.056      12
   3  -274.05008    217.123        0.0743         0.179      11
   4  -274.07597    214.263        0.0998         0.223      11
   5  -274.09389    211.499        0.1056         0.214      11
   6  -274.10271    208.691        0.1057         0.137      11
   7  -274.10441    207.903        0.0313         0.002      12
   8  -274.10458    206.571        0.0133         0.034      11

VASP's OSZICAR for Ti2PbO5, on the final 6×5×2 k-mesh:
       N       E                     dE             d eps       ncg     rms          rms(c)
DAV:   1    -0.274280119853E+03   -0.27428E+03   -0.34322E+00  8168   0.224E+01    0.278E+00
DAV:   2    -0.274129326565E+03    0.15079E+00   -0.57038E-01  7944   0.134E+01    0.143E+00
DAV:   3    -0.274107879986E+03    0.21447E-01   -0.97811E-02  8160   0.492E+00    0.535E-01
DAV:   4    -0.274108921519E+03   -0.10415E-02   -0.23011E-02  8544   0.134E+00    0.187E-01
DAV:   5    -0.274109117734E+03   -0.19622E-03   -0.30457E-03  8400   0.405E-01    0.838E-02
DAV:   6    -0.274109172291E+03   -0.54557E-04   -0.55636E-04  8600   0.212E-01    0.186E-02
DAV:   7    -0.274109186221E+03   -0.13930E-04   -0.11604E-04  7112   0.696E-02    0.106E-02
DAV:   8    -0.274109187348E+03   -0.11272E-05   -0.13581E-05  4624   0.469E-02
   1 F= -.27410919E+03 E0= -.27410919E+03  d E =-.235785E-31

Sr2Ti4HgPbO12, as DFT relaxed it:
P2/m; a 7.805, b 7.784, c 7.824, α 90.0, β 90.1, γ 90.0
Sr 1h 0.500 0.500 0.500
Sr 1a 0.000 0.000 0.000
Sr 1g 0.500 0.000 0.500
Sr 1c 0.000 0.000 0.500
Ti 4o 0.247 0.252 0.746
Ti 4o 0.252 0.247 0.249
Hg 1f 0.000 0.500 0.500
Hg 1d 0.500 0.000 0.000
Pb 1b 0.000 0.500 0.000
Pb 1e 0.500 0.500 0.000
O 4o 0.255 0.216 0.513
O 2m 0.694 0.000 0.196
O 2n 0.196 0.500 0.308
O 4o 0.487 0.281 0.258
O 4o 0.757 0.278 0.987
O 2n 0.760 0.500 0.264
O 2m 0.260 0.000 0.242
O 4o 0.013 0.214 0.753
Sr has 10 or 12 O at 2.55–2.92 Å; Ti has 6 O at 1.85–2.09 Å; Hg has 2 O at 2.15 Å; Pb has 10 or 12 O at 2.57–2.95 Å.

The relaxation of Sr2Ti4HgPbO12 on the coarser k-mesh, printed by the script:
step   energy/eV  volume/Å³  force/(eV/Å)  pressure/GPa  cycles
   1  -662.40761    472.141        0.1259         1.394       9
   2  -662.42692    475.331        0.0098         0.055      14

VASP's OSZICAR for Sr2Ti4HgPbO12, on the final 3×3×3 k-mesh:
       N       E                     dE             d eps       ncg     rms          rms(c)
DAV:   1    -0.662697208636E+03   -0.66270E+03   -0.95400E+00  7896   0.209E+01    0.204E+01
DAV:   2    -0.662502722891E+03    0.19449E+00   -0.99710E-01  8168   0.107E+01    0.125E+01
DAV:   3    -0.662552323148E+03   -0.49600E-01   -0.37575E-01  8336   0.660E+00    0.265E+00
DAV:   4    -0.662487392415E+03    0.64931E-01   -0.10201E-01  8600   0.375E+00    0.923E-01
DAV:   5    -0.662489607624E+03   -0.22152E-02   -0.31801E-02  8680   0.106E+00    0.644E-01
DAV:   6    -0.662489761452E+03   -0.15383E-03   -0.30983E-03  8568   0.385E-01    0.148E-01
DAV:   7    -0.662489719553E+03    0.41899E-04   -0.73609E-04  7872   0.233E-01    0.140E-01
DAV:   8    -0.662489727280E+03   -0.77272E-05   -0.15186E-04  6808   0.900E-02    0.482E-02
DAV:   9    -0.662489728344E+03   -0.10638E-05   -0.12449E-05  3560   0.457E-02
   1 F= -.66248973E+03 E0= -.66248973E+03  d E =-.395353E-41

Sr3Ti6Hg2PbO18, as DFT relaxed it:
P1; a 6.724, b 10.977, c 11.020, α 119.7, β 90.1, γ 90.3
Sr 0.501 0.504 0.499
Sr 0.832 0.336 0.167
Sr 0.820 0.842 0.174
Sr 0.164 0.171 0.335
Sr 0.161 0.672 0.838
Sr 0.163 0.673 0.342
Ti 0.652 0.173 0.844
Ti 0.332 0.839 0.675
Ti 0.324 0.337 0.167
Ti 0.313 0.342 0.675
Ti 0.994 0.505 0.504
Ti 0.667 0.175 0.336
Ti 0.662 0.678 0.840
Ti 0.664 0.674 0.338
Ti 0.327 0.841 0.176
Ti 0.986 0.509 0.004
Ti 0.989 0.014 0.506
Ti 0.005 0.005 0.007
Hg 0.496 0.000 0.006
Hg 0.815 0.340 0.674
Hg 0.153 0.167 0.834
Hg 0.492 0.507 0.007
Pb 0.834 0.845 0.674
Pb 0.487 0.015 0.513
O 0.887 0.096 0.900
O 0.806 0.079 0.152
O 0.839 0.832 0.894
O 0.135 0.909 0.090
O 0.195 0.913 0.843
O 0.159 0.166 0.105
O 0.531 0.981 0.738
O 0.490 0.266 0.280
O 0.501 0.796 0.003
O 0.479 0.012 0.273
O 0.499 0.724 0.729
O 0.518 0.200 0.008
O 0.199 0.414 0.571
O 0.090 0.402 0.801
O 0.186 0.156 0.555
O 0.428 0.235 0.774
O 0.552 0.267 0.538
O 0.472 0.508 0.792
O 0.855 0.324 0.401
O 0.831 0.613 0.941
O 0.822 0.106 0.664
O 0.767 0.355 0.935
O 0.849 0.071 0.397
O 0.830 0.562 0.664
O 0.513 0.743 0.234
O 0.483 0.733 0.483
O 0.508 0.487 0.219
O 0.822 0.575 0.414
O 0.868 0.591 0.177
O 0.830 0.834 0.422
O 0.200 0.643 0.059
O 0.167 0.923 0.592
O 0.172 0.430 0.327
O 0.155 0.668 0.586
O 0.159 0.389 0.058
O 0.159 0.893 0.324
Sr has 10 to 12 O at 2.48–2.99 Å; Ti has 6 O at 1.83–2.11 Å; Hg has 3 to 7 O at 2.19–2.81 Å; Pb has 7 or 11 O at 2.42–2.95 Å.

The relaxation of Sr3Ti6Hg2PbO18 on the coarser k-mesh, printed by the script:
step   energy/eV  volume/Å³  force/(eV/Å)  pressure/GPa  cycles
   1  -984.36455    702.595        0.1886         1.517      10
   2  -984.41816    706.397         0.052         0.065      14
   3   -984.4218    706.182         0.025        -0.025      16

VASP's OSZICAR for Sr3Ti6Hg2PbO18, on the final 4×3×3 k-mesh:
       N       E                     dE             d eps       ncg     rms          rms(c)
DAV:   1    -0.984867841850E+03   -0.98487E+03   -0.14487E+01 22740   0.207E+01    0.218E+01
DAV:   2    -0.984473771076E+03    0.39407E+00   -0.18246E+00 23880   0.120E+01    0.136E+01
DAV:   3    -0.984550901207E+03   -0.77130E-01   -0.67138E-01 25080   0.721E+00    0.398E+00
DAV:   4    -0.984424980758E+03    0.12592E+00   -0.18516E-01 24915   0.400E+00    0.112E+00
DAV:   5    -0.984425947310E+03   -0.96655E-03   -0.44995E-02 25215   0.113E+00    0.816E-01
DAV:   6    -0.984426281281E+03   -0.33397E-03   -0.49641E-03 24765   0.383E-01    0.304E-01
DAV:   7    -0.984426089845E+03    0.19144E-03   -0.13676E-03 24720   0.255E-01    0.112E-01
DAV:   8    -0.984426095799E+03   -0.59545E-05   -0.30945E-04 21795   0.115E-01    0.451E-02
DAV:   9    -0.984426095110E+03    0.68872E-06   -0.19776E-05 11685   0.461E-02
   1 F= -.98442610E+03 E0= -.98442610E+03  d E =-.668113E-33

Sr3Ti5HgPbO15, as DFT relaxed it:
P1; a 5.494, b 5.504, c 22.783, α 83.4, β 83.3, γ 60.1
Sr 0.884 0.935 0.297
Sr 0.585 0.632 0.196
Sr 0.684 0.736 0.895
Sr 0.385 0.440 0.795
Sr 0.085 0.140 0.695
Sr 0.785 0.839 0.595
Ti 0.634 0.675 0.046
Ti 0.833 0.884 0.447
Ti 0.534 0.581 0.348
Ti 0.232 0.281 0.250
Ti 0.934 0.977 0.148
Ti 0.134 0.186 0.547
Ti 0.334 0.380 0.945
Ti 0.033 0.087 0.846
Ti 0.734 0.788 0.746
Ti 0.434 0.488 0.646
Hg 0.483 0.538 0.496
Hg 0.185 0.234 0.397
Pb 0.281 0.318 0.099
Pb 0.982 0.016 0.999
O 0.295 0.861 0.095
O 0.587 0.116 0.194
O 0.882 0.478 0.293
O 0.181 0.660 0.392
O 0.495 0.117 0.493
O 0.809 0.829 0.093
O 0.062 0.168 0.194
O 0.429 0.405 0.293
O 0.606 0.825 0.392
O 0.066 0.953 0.493
O 0.109 0.644 0.195
O 0.354 0.933 0.292
O 0.770 0.237 0.392
O 0.899 0.549 0.493
O 0.777 0.345 0.094
O 0.791 0.301 0.592
O 0.089 0.669 0.692
O 0.386 0.924 0.791
O 0.685 0.265 0.891
O 0.984 0.541 0.991
O 0.244 0.377 0.593
O 0.616 0.614 0.691
O 0.864 0.968 0.791
O 0.210 0.229 0.890
O 0.473 0.567 0.991
O 0.560 0.144 0.691
O 0.907 0.446 0.792
O 0.171 0.743 0.890
O 0.505 0.046 0.992
O 0.318 0.849 0.593
Sr has 12 O at 2.53–2.98 Å; Ti has 6 O at 1.86–2.10 Å; Hg has 5 or 6 O at 2.29–2.75 Å; Pb has 10 or 12 O at 2.49–3.02 Å.

The relaxation of Sr3Ti5HgPbO15 on the coarser k-mesh, printed by the script:
step   energy/eV  volume/Å³  force/(eV/Å)  pressure/GPa  cycles
   1  -801.11289    588.835        0.2788         1.478      10
   2  -801.15243    592.064         0.085         0.181      13
   3   -801.1538    592.481        0.0179         -0.22      16
   4  -801.15472     591.86        0.0216         0.039      16

VASP's OSZICAR for Sr3Ti5HgPbO15, on the final 5×5×1 k-mesh:
       N       E                     dE             d eps       ncg     rms          rms(c)
DAV:   1    -0.801497891219E+03   -0.80150E+03   -0.11098E+01 12470   0.211E+01    0.230E+01
DAV:   2    -0.801204794800E+03    0.29310E+00   -0.19796E+00 13050   0.126E+01    0.147E+01
DAV:   3    -0.801296607735E+03   -0.91813E-01   -0.59414E-01 13480   0.868E+00    0.253E+00
DAV:   4    -0.801163548825E+03    0.13306E+00   -0.25498E-01 13510   0.488E+00    0.999E-01
DAV:   5    -0.801166026650E+03   -0.24778E-02   -0.57492E-02 13560   0.144E+00    0.692E-01
DAV:   6    -0.801165959640E+03    0.67011E-04   -0.74276E-03 14070   0.514E-01    0.407E-01
DAV:   7    -0.801165847259E+03    0.11238E-03   -0.21568E-03 13490   0.312E-01    0.929E-02
DAV:   8    -0.801165837750E+03    0.95087E-05   -0.57719E-04 12990   0.170E-01    0.454E-02
DAV:   9    -0.801165841046E+03   -0.32957E-05   -0.77392E-05  8680   0.705E-02
   1 F= -.80116584E+03 E0= -.80116584E+03  d E =-.461171E-83
